# A search for the first reaction for F3-1: Ru5W3O20

Its self-consistent runs, the preliminary ones and those for corrections included. Energies and band edges depend on the cutoff and k-points, and different programs and functionals share no zero
| Program | Functional | Cutoff (eV) | Cell | Å³/atom | k-points | Energy (eV) | Pressure (GPa) | Largest force (eV/Å) |
| --- | --- | --- | --- | --- | --- | --- | --- | --- |
| VASP | r2scan+rvv10 (spin) | 500 | Ru4O10 | 10.544 | 13 | −171.80389 |  | 0.5710 |
| VASP | r2scan+rvv10 | 600 | Ru4O10 | 10.347 | 18 | −171.86504 | 0.039 | 0.0217 |
| VASP | r2scan+rvv10 (spin) | 500 | Ru4O10 | 10.347 | 31 | −171.81022 |  | 0.0680 |
| VASP | r2scan+rvv10 | 500 | Ru4O10 | 10.347 | 31 | −171.80957 |  | 0.0681 |
| VASP | r2scan+rvv10 (spin) | 500 | Ru4O10 | 10.347 | 31 | −172.20051 |  | 0.1795 |
| VASP | r2scan+rvv10 (spin) | 500 | Ru4O10 | 10.347 | 31 | −171.80950 |  | 0.0686 |
| VASP | r2scan+rvv10 (spin) | 500 | Ru4O10 | 10.347 | 31 | −171.90402 |  | 0.4392 |
| VASP | r2scan+rvv10 (spin) | 500 | Ru8O20 | 10.347 | 18 | −343.92293 |  | 0.3123 |
| VASP | r2scan+rvv10 (spin) | 600 | Ru4O10 | 10.450 | 18 | −172.28283 | 0.110 | 0.0060 |
| VASP | r2scan+rvv10 (spin) | 600 | Ru4O10 | 10.450 | 104 | −172.28425 | 0.040 | 0.0164 |
| VASP | r2scan+rvv10 (spin) | 500 | Ru2O4 | 10.396 | 15 | −80.16348 |  | 0.1386 |
| VASP | r2scan+rvv10 | 600 | Ru2O4 | 10.327 | 24 | −80.19025 | −0.016 | 0.0177 |
| VASP | r2scan+rvv10 (spin) | 500 | Ru2O4 | 10.327 | 33 | −80.16431 |  | 0.0301 |
| VASP | r2scan+rvv10 | 500 | Ru2O4 | 10.327 | 33 | −80.16432 |  | 0.0307 |
| VASP | r2scan+rvv10 (spin) | 500 | Ru2O4 | 10.327 | 33 | −80.23112 |  | 0.1119 |
| VASP | r2scan+rvv10 (spin) | 500 | Ru4O8 | 10.327 | 18 | −160.34612 |  | 0.3556 |
| VASP | r2scan+rvv10 (spin) | 500 | Ru4O8 | 10.327 | 32 | −160.32042 |  | 0.1980 |
| VASP | r2scan+rvv10 (spin) | 500 | Ru4O8 | 10.327 | 17 | −160.34830 |  | 0.3839 |
| VASP | r2scan+rvv10 (spin) | 600 | Ru4O8 | 10.333 | 13 | −160.41010 | 0.024 | 0.0029 |
| VASP | r2scan+rvv10 (spin) | 600 | Ru4O8 | 10.324 | 13 | −160.40806 | −0.024 | 0.0008 |
| VASP | r2scan+rvv10 (spin) | 600 | Ru2O4 | 10.422 | 24 | −80.24957 | 0.023 | 0.0257 |
| VASP | r2scan+rvv10 (spin) | 600 | Ru2O4 | 10.422 | 84 | −80.25477 | −0.007 | 0.0274 |
| VASP | r2scan+rvv10 (spin) | 500 | W8O24 | 13.453 | 10 | −637.95511 |  | 0.4422 |
| VASP | r2scan+rvv10 | 600 | W8O24 | 12.763 | 6 | −638.16627 | −0.045 | 0.0142 |
| VASP | r2scan+rvv10 | 600 | W8O24 | 12.763 | 26 | −638.22360 | −0.052 | 0.0675 |
| VASP | r2scan+rvv10 (spin) | 500 | Mg4O8 | 9.434 | 8 | −85.56784 |  | 0.1088 |
| VASP | r2scan+rvv10 | 600 | Mg4O8 | 9.289 | 6 | −85.58660 | 0.085 | 0.0065 |
| VASP | r2scan+rvv10 | 600 | Mg4O8 | 9.289 | 22 | −85.58614 | 0.089 | 0.0067 |
| VASP | r2scan+rvv10 (spin) | 500 | Mg1O1 | 9.263 | 16 | −15.89598 |  | 0.0000 |
| VASP | r2scan+rvv10 | 600 | Mg1O1 | 9.173 | 16 | −15.89379 | 0.041 | 0.0000 |
| VASP | r2scan+rvv10 | 600 | Mg1O1 | 9.173 | 47 | −15.89402 | 0.042 | 0.0000 |
| VASP | r2scan+rvv10 (spin) | 500 | Mg12O12 | 9.341 | 7 | −189.66485 |  | 0.0317 |
| VASP | r2scan+rvv10 | 600 | Mg12O12 | 9.227 | 6 | −189.64492 | 0.024 | 0.0032 |
| VASP | r2scan+rvv10 | 600 | Mg12O12 | 9.227 | 14 | −189.64770 | 0.016 | 0.0028 |
| VASP | r2scan+rvv10 (spin) | 500 | Mg8O8 | 9.372 | 8 | −126.07959 |  | 0.0653 |
| VASP | r2scan+rvv10 | 600 | Mg8O8 | 9.251 | 8 | −126.07333 | 0.035 | 0.0068 |
| VASP | r2scan+rvv10 | 600 | Mg8O8 | 9.251 | 21 | −126.07379 | 0.041 | 0.0067 |
| VASP | r2scan+rvv10 (spin) | 500 | Mg2W2O8 | 10.961 | 15 | −192.89543 |  | 0.1857 |
| VASP | r2scan+rvv10 | 600 | Mg2W2O8 | 10.800 | 14 | −192.92784 | −0.065 | 0.0278 |
| VASP | r2scan+rvv10 | 600 | Mg2W2O8 | 10.800 | 52 | −192.92811 | −0.043 | 0.0282 |
